# Searches of neighbouring compositions: Ca2Sn5I2O6

DFT here is VASP in r²SCAN+rVV10. “The potential” is a learned interatomic potential.

CaSn3I4O2, as DFT relaxed it:
P-1; a 7.354, b 8.705, c 10.161, α 100.5, β 92.2, γ 106.1
Ca 2i 0.199 0.942 0.564
Sn 2i 0.970 0.196 0.806
Sn 2i 0.202 0.371 0.533
Sn 2i 0.962 0.704 0.817
I 2i 0.390 0.143 0.341
I 2i 0.284 0.044 0.893
I 2i 0.321 0.652 0.315
I 2i 0.258 0.541 0.887
O 2i 0.943 0.844 0.390
O 2i 0.981 0.284 0.378
Ca has 6 I/O at 2.23–3.45 Å; Sn has 3 to 5 I/O at 2.06–3.42 Å.

The relaxation of CaSn3I4O2 on the coarser k-mesh, printed by the script:
step   energy/eV  volume/Å³  force/(eV/Å)  pressure/GPa  cycles
   1  -412.40604    591.505        0.1969         0.797      17
   2  -412.42898    603.399        0.1987         0.541      34
   3  -412.45236    611.158        0.0201        -0.006      16
   4  -412.45325    611.572         0.011        -0.021      19

VASP's OSZICAR for CaSn3I4O2, on the final 4×3×3 k-mesh:
       N       E                     dE             d eps       ncg     rms          rms(c)
DAV:   1    -0.412480018809E+03   -0.41248E+03   -0.49175E+00  8320   0.202E+01    0.346E+00
DAV:   2    -0.412431571897E+03    0.48447E-01   -0.70122E-01  8968   0.130E+01    0.195E+00
DAV:   3    -0.412461174693E+03   -0.29603E-01   -0.40646E-01  8968   0.506E+00    0.140E+00
DAV:   4    -0.412454922994E+03    0.62517E-02   -0.59667E-02  8856   0.412E+00    0.996E-01
DAV:   5    -0.412459710251E+03   -0.47873E-02   -0.25173E-02  8968   0.109E+00    0.281E-01
DAV:   6    -0.412459626051E+03    0.84200E-04   -0.40768E-03  8656   0.880E-01    0.100E-01
DAV:   7    -0.412459311860E+03    0.31419E-03   -0.10839E-03  8968   0.277E-01    0.693E-02
DAV:   8    -0.412459246694E+03    0.65166E-04   -0.13771E-04  7640   0.207E-01    0.322E-02
DAV:   9    -0.412459117460E+03    0.12923E-03   -0.13360E-04  6248   0.151E-01    0.163E-02
DAV:  10    -0.412459122526E+03   -0.50661E-05   -0.30311E-05  4864   0.824E-02
   1 F= -.41245912E+03 E0= -.41245912E+03  d E =-.899447E-34

CaSn4I2O4, as DFT relaxed it:
P-1; a 6.234, b 6.710, c 12.554, α 79.9, β 82.2, γ 87.5
Ca 2i 0.093 0.737 0.023
Sn 2i 0.566 0.725 0.086
Sn 2i 0.197 0.059 0.748
Sn 2i 0.830 0.441 0.274
Sn 2i 0.264 0.732 0.364
I 2i 0.727 0.703 0.533
I 2i 0.727 0.793 0.829
O 2i 0.045 0.698 0.245
O 2i 0.186 0.496 0.901
O 2i 0.572 0.694 0.260
O 2i 0.802 0.943 0.083
Ca has 6 I/O at 2.36–3.52 Å; Sn has 3 or 4 I/O at 2.09–3.44 Å.

The relaxation of CaSn4I2O4 on the coarser k-mesh, printed by the script:
step   energy/eV  volume/Å³  force/(eV/Å)  pressure/GPa  cycles
   1  -395.09097    505.224        0.2908         0.991      11
   2  -395.09504    515.377        0.2788         0.537      22
   3  -395.14526    509.877        0.0538         0.111      14
   4  -395.14741    510.094        0.0381         -0.03      18
   5  -395.06839    510.094         0.114        -0.021      12
   6   -395.0495    520.342        0.1208        -0.404      25
   7  -395.08802    512.817        0.0414         -0.08      13
   8   -395.0896    512.134        0.0312          0.03      19

VASP's OSZICAR for CaSn4I2O4, on the final 4×4×2 k-mesh:
       N       E                     dE             d eps       ncg     rms          rms(c)
DAV:   1    -0.395038750892E+03   -0.39504E+03   -0.73773E+00  9768   0.302E+01    0.356E+00
DAV:   2    -0.395043653441E+03   -0.49025E-02   -0.62661E-01 10424   0.148E+01    0.214E+00
DAV:   3    -0.395078245008E+03   -0.34592E-01   -0.20090E-01 10488   0.445E+00    0.132E+00
DAV:   4    -0.395089749248E+03   -0.11504E-01   -0.45548E-02 10288   0.306E+00    0.510E-01
DAV:   5    -0.395090097532E+03   -0.34828E-03   -0.12707E-02 10552   0.145E+00    0.146E-01
DAV:   6    -0.395090262881E+03   -0.16535E-03   -0.29274E-03 10000   0.835E-01    0.766E-02
DAV:   7    -0.395090003164E+03    0.25972E-03   -0.67421E-04  9824   0.474E-01    0.370E-02
DAV:   8    -0.395089796827E+03    0.20634E-03   -0.20324E-04  9480   0.141E-01    0.147E-02
DAV:   9    -0.395089624712E+03    0.17212E-03   -0.43610E-05  6280   0.899E-02    0.426E-03
DAV:  10    -0.395089617986E+03    0.67258E-05   -0.50667E-06  4320   0.444E-02    0.227E-03
DAV:  11    -0.395089601633E+03    0.16353E-04   -0.41540E-06  4320   0.446E-02    0.153E-03
DAV:  12    -0.395089601721E+03   -0.87733E-07   -0.28973E-06  4320   0.383E-02
   1 F= -.39508960E+03 E0= -.39508960E+03  d E =-.567441E-40

Ca2Sn3I4O3, as DFT relaxed it:
Pm; a 10.645, b 5.823, c 10.933, α 90.0, β 90.3, γ 90.0
Ca 1b 0.616 0.500 0.464
Ca 1a 0.398 0.000 0.548
Ca 1b 0.056 0.500 0.985
Ca 1a 0.882 0.000 0.087
Sn 1b 0.322 0.500 0.354
Sn 1a 0.509 0.000 0.253
Sn 1b 0.008 0.500 0.293
Sn 1a 0.926 0.000 0.781
Sn 1b 0.754 0.500 0.873
Sn 1a 0.184 0.000 0.182
I 1a 0.121 0.000 0.473
I 1b 0.871 0.500 0.614
I 1b 0.370 0.500 0.076
I 1b 0.349 0.500 0.654
I 1b 0.726 0.500 0.172
I 1a 0.613 0.000 0.734
I 1a 0.763 0.000 0.390
I 1a 0.202 0.000 0.889
O 2c 0.044 0.751 0.156
O 2c 0.893 0.250 0.922
O 2c 0.461 0.751 0.390
Ca has 6 or 7 I/O at 2.32–3.56 Å; Sn has 3 to 6 I/O at 2.10–3.48 Å.

The relaxation of Ca2Sn3I4O3 on the coarser k-mesh, printed by the script:
step   energy/eV  volume/Å³  force/(eV/Å)  pressure/GPa  cycles
   1   -460.9609    665.484         0.199         0.672      14
   2  -460.97714    678.869        0.1991         0.218      16
   3  -460.99906     677.73        0.0373         0.028      15

VASP's OSZICAR for Ca2Sn3I4O3, on the final 4×2×2 k-mesh:
       N       E                     dE             d eps       ncg     rms          rms(c)
DAV:   1    -0.461151556120E+03   -0.46115E+03   -0.66337E+00  6112   0.240E+01    0.452E+00
DAV:   2    -0.461005625227E+03    0.14593E+00   -0.10904E+00  6664   0.161E+01    0.215E+00
DAV:   3    -0.461025082497E+03   -0.19457E-01   -0.57793E-01  6720   0.588E+00    0.174E+00
DAV:   4    -0.461020120299E+03    0.49622E-02   -0.10224E-01  6672   0.480E+00    0.109E+00
DAV:   5    -0.461024749248E+03   -0.46289E-02   -0.27217E-02  6720   0.150E+00    0.372E-01
DAV:   6    -0.461025075307E+03   -0.32606E-03   -0.65222E-03  6720   0.716E-01    0.104E-01
DAV:   7    -0.461024764156E+03    0.31115E-03   -0.95874E-04  6576   0.433E-01    0.740E-02
DAV:   8    -0.461024685117E+03    0.79039E-04   -0.23526E-04  5376   0.180E-01    0.417E-02
DAV:   9    -0.461024635721E+03    0.49396E-04   -0.16291E-04  5096   0.160E-01    0.232E-02
DAV:  10    -0.461024571635E+03    0.64087E-04   -0.44821E-05  4336   0.845E-02    0.142E-02
DAV:  11    -0.461024556628E+03    0.15007E-04   -0.14075E-05  3264   0.563E-02    0.521E-03
DAV:  12    -0.461024526359E+03    0.30269E-04   -0.78544E-06  3040   0.409E-02    0.213E-03
DAV:  13    -0.461024525265E+03    0.10942E-05   -0.43394E-06  2976   0.442E-02
   1 F= -.46102453E+03 E0= -.46102453E+03  d E =-.414519E-40

CaSn5I2O5, as DFT relaxed it:
P-1; a 6.192, b 9.872, c 10.077, α 98.0, β 96.4, γ 107.1
Ca 2i 0.755 0.471 0.574
Sn 2i 0.758 0.683 0.323
Sn 2i 0.231 0.173 0.321
Sn 2i 0.286 0.788 0.161
Sn 2i 0.231 0.427 0.066
Sn 2i 0.257 0.695 0.792
I 2i 0.782 0.120 0.462
I 2i 0.259 0.061 0.924
O 2i 0.372 0.612 0.230
O 2i 0.371 0.337 0.493
O 2i 0.100 0.325 0.238
O 2i 0.850 0.498 0.353
O 2i 0.854 0.375 0.022
Ca has 7 I/O at 2.34–3.55 Å; Sn has 3 or 4 I/O at 2.11–3.36 Å.

The relaxation of CaSn5I2O5 on the coarser k-mesh, printed by the script:
step   energy/eV  volume/Å³  force/(eV/Å)  pressure/GPa  cycles
   1  -460.81349     566.47        0.2263         0.827      14
   2  -460.82035    577.869        0.2098         0.169      16
   3  -460.85519    573.955        0.0452          0.06      11
   4   -460.8585    575.275        0.0335        -0.069      17

VASP's OSZICAR for CaSn5I2O5, on the final 4×3×3 k-mesh:
       N       E                     dE             d eps       ncg     rms          rms(c)
DAV:   1    -0.460661650419E+03   -0.46066E+03   -0.70488E+00  9252   0.236E+01    0.295E+00
DAV:   2    -0.460785958274E+03   -0.12431E+00   -0.16698E+00 11524   0.131E+01    0.233E+00
DAV:   3    -0.460828796330E+03   -0.42838E-01   -0.19488E-01 11556   0.351E+00    0.161E+00
DAV:   4    -0.460846904782E+03   -0.18108E-01   -0.56790E-02 11460   0.312E+00    0.735E-01
DAV:   5    -0.460845331832E+03    0.15729E-02   -0.28192E-02 11780   0.189E+00    0.388E-01
DAV:   6    -0.460847166683E+03   -0.18349E-02   -0.56521E-03 11284   0.965E-01    0.109E-01
DAV:   7    -0.460846778448E+03    0.38823E-03   -0.10820E-03 11284   0.373E-01    0.664E-02
DAV:   8    -0.460846756526E+03    0.21923E-04   -0.17340E-04  9196   0.171E-01    0.309E-02
DAV:   9    -0.460846403819E+03    0.35271E-03   -0.17379E-04  8268   0.111E-01    0.636E-03
DAV:  10    -0.460846397236E+03    0.65830E-05   -0.82003E-06  4772   0.783E-02
   1 F= -.46084640E+03 E0= -.46084640E+03  d E =-.308666E-36

Sn3I2O2, as DFT relaxed it:
Pnma; a 17.432, b 5.755, c 7.637, α 90.0, β 90.0, γ 90.0
Sn 4c 0.159 0.750 0.018
Sn 4c 0.471 0.750 0.643
Sn 4c 0.397 0.750 0.220
I 4c 0.065 0.750 0.402
I 4c 0.744 0.250 0.317
O 8d 0.072 0.999 0.918
Sn has 3 to 7 I/O at 2.16–3.76 Å.

The relaxation of Sn3I2O2 on the coarser k-mesh, printed by the script:
step   energy/eV  volume/Å³  force/(eV/Å)  pressure/GPa  cycles
   1  -560.63781    782.918        0.1334        -0.571      13
   2    -560.665    767.341        0.1341        -0.201      14
   3  -560.68978    766.166          0.02        -0.045      13

VASP's OSZICAR for Sn3I2O2, on the final 4×3×2 k-mesh:
       N       E                     dE             d eps       ncg     rms          rms(c)
DAV:   1    -0.576446734235E+03   -0.57645E+03   -0.55755E+01  7752   0.116E+02    0.209E+01
DAV:   2    -0.560573820220E+03    0.15873E+02   -0.29059E+01  7472   0.998E+01    0.642E+00
DAV:   3    -0.561010310726E+03   -0.43649E+00   -0.16965E+01  7904   0.407E+01    0.711E+00
DAV:   4    -0.560866530296E+03    0.14378E+00   -0.25513E+00  7600   0.227E+01    0.211E+00
DAV:   5    -0.560884328318E+03   -0.17798E-01   -0.37990E-01  7856   0.113E+01    0.109E+00
DAV:   6    -0.560898928824E+03   -0.14601E-01   -0.14555E-01  7784   0.749E+00    0.412E-01
DAV:   7    -0.560903206593E+03   -0.42778E-02   -0.42205E-02  7296   0.334E+00    0.397E-01
DAV:   8    -0.560903727756E+03   -0.52116E-03   -0.59233E-03  7696   0.822E-01    0.376E-01
DAV:   9    -0.560903646581E+03    0.81175E-04   -0.17376E-03  7856   0.107E+00    0.205E-01
DAV:  10    -0.560902430504E+03    0.12161E-02   -0.22889E-03  7848   0.111E+00    0.212E-01
DAV:  11    -0.560902311782E+03    0.11872E-03   -0.61848E-04  7496   0.102E+00    0.109E-01
DAV:  12    -0.560902360268E+03   -0.48487E-04   -0.90860E-05  5296   0.277E-01    0.604E-02
DAV:  13    -0.560902335472E+03    0.24796E-04   -0.38740E-05  4096   0.193E-01    0.151E-02
DAV:  14    -0.560902327138E+03    0.83341E-05   -0.63857E-05  4440   0.999E-02
   1 F= -.56090233E+03 E0= -.56090233E+03  d E =-.996302E-26

SnI2, as DFT relaxed it:
R-3m; a 4.483, b 4.483, c 63.393, α 90.0, β 90.0, γ 120.0
Sn 3a 0.000 0.000 0.000
Sn 6c 0.667 0.333 0.889
I 6c 0.333 0.667 0.748
I 6c 0.333 0.667 0.971
I 6c 0.000 0.000 0.807
Sn has 6 I at 3.19 Å.

The relaxation of SnI2 on the coarser k-mesh, printed by the script:
step   energy/eV  volume/Å³  force/(eV/Å)  pressure/GPa  cycles
   1  -223.67143    393.861        0.0564        -0.488      11
   2  -223.70069    386.023        0.0596        -0.346      12
   3  -223.73061    374.041        0.0228        -0.148      11
   4  -223.73421    367.786        0.0065         0.004      10

VASP's OSZICAR for SnI2, on the final 6×6×1 k-mesh:
       N       E                     dE             d eps       ncg     rms          rms(c)
DAV:   1    -0.223714698653E+03   -0.22371E+03   -0.23423E+00  2456   0.119E+01    0.320E+00
DAV:   2    -0.223726838725E+03   -0.12140E-01   -0.17457E-01  2416   0.331E+00    0.194E+00
DAV:   3    -0.223737992570E+03   -0.11154E-01   -0.64659E-02  2608   0.148E+00    0.259E-01
DAV:   4    -0.223738354250E+03   -0.36168E-03   -0.46796E-03  2424   0.498E-01    0.185E-01
DAV:   5    -0.223738284881E+03    0.69369E-04   -0.46919E-04  2584   0.150E-01    0.146E-01
DAV:   6    -0.223738058197E+03    0.22668E-03   -0.24108E-04  1960   0.144E-01    0.611E-02
DAV:   7    -0.223737845391E+03    0.21281E-03   -0.13773E-04  2128   0.609E-02    0.143E-02
DAV:   8    -0.223737838400E+03    0.69906E-05   -0.12248E-06  1080   0.315E-02    0.772E-03
DAV:   9    -0.223737810631E+03    0.27769E-04   -0.42883E-06  1144   0.199E-02    0.178E-03
DAV:  10    -0.223737809619E+03    0.10125E-05   -0.12759E-06  1040   0.371E-02
   1 F= -.22373781E+03 E0= -.22373781E+03  d E =-.118167E-18

SnO2, as DFT relaxed it:
P42/mnm; a 4.747, b 4.747, c 3.201, α 90.0, β 90.0, γ 90.0
Sn 2a 0.500 0.500 0.500
O 4f 0.194 0.806 0.500
Sn has 6 O at 2.05–2.06 Å.

The relaxation of SnO2 on the coarser k-mesh, printed by the script:
step  energy/eV  volume/Å³  force/(eV/Å)  pressure/GPa  cycles
   1  -83.33598     72.544         0.046        -0.988       8
   2  -83.33777      72.13        0.0026         0.104       9

VASP's OSZICAR for SnO2, on the final 7×5×5 k-mesh:
       N       E                     dE             d eps       ncg     rms          rms(c)
DAV:   1    -0.833416142094E+02   -0.83342E+02   -0.18759E+00  4016   0.265E+01    0.229E+00
DAV:   2    -0.833385748555E+02    0.30394E-02   -0.94882E-02  3664   0.938E+00    0.171E+00
DAV:   3    -0.833402067335E+02   -0.16319E-02   -0.10046E-02  3616   0.102E+00    0.632E-01
DAV:   4    -0.833404469166E+02   -0.24018E-03   -0.78779E-04  3856   0.850E-01    0.641E-02
DAV:   5    -0.833404718774E+02   -0.24961E-04   -0.13515E-04  3952   0.106E-01    0.181E-02
DAV:   6    -0.833404690413E+02    0.28361E-05   -0.40207E-06  3328   0.112E-01    0.559E-03
DAV:   7    -0.833404681973E+02    0.84399E-06   -0.52064E-07  2208   0.148E-02
   1 F= -.83340468E+02 E0= -.83340468E+02  d E =-.139592E-38

CaI2, as DFT relaxed it:
P-3m1; a 4.473, b 4.473, c 6.995, α 90.0, β 90.0, γ 120.0
Ca 1a 0.000 0.000 0.000
I 2d 0.333 0.667 0.253
Ca has 6 I at 3.13 Å.

The relaxation of CaI2 on the coarser k-mesh, printed by the script:
step  energy/eV  volume/Å³  force/(eV/Å)  pressure/GPa  cycles
   1  -65.90548    127.952        0.0102        -0.441       8
   2  -65.91291    125.403        0.0121          -0.3       9
   3  -65.91653    119.159        0.0239         0.129      12
   4  -65.91865     121.65        0.0053        -0.034      12
   5  -65.91879    121.193        0.0005        -0.007      10

VASP's OSZICAR for CaI2, on the final 6×6×4 k-mesh:
       N       E                     dE             d eps       ncg     rms          rms(c)
DAV:   1    -0.659217865614E+02   -0.65922E+02   -0.62369E-01  1568   0.393E+00    0.190E+00
DAV:   2    -0.659198919546E+02    0.18946E-02   -0.24715E-02  2352   0.824E-01    0.118E+00
DAV:   3    -0.659194852470E+02    0.40671E-03   -0.45904E-03  2320   0.269E-01    0.170E-01
DAV:   4    -0.659194615847E+02    0.23662E-04   -0.59705E-04  2112   0.967E-02    0.699E-02
DAV:   5    -0.659194718406E+02   -0.10256E-04   -0.64377E-05  2512   0.371E-02    0.358E-02
DAV:   6    -0.659194732821E+02   -0.14415E-05   -0.37106E-06  1952   0.920E-03    0.164E-02
DAV:   7    -0.659194735511E+02   -0.26895E-06   -0.54112E-07  1712   0.438E-03
   1 F= -.65919474E+02 E0= -.65919474E+02  d E =-.168790E-23

The lowest states of the two searches for CaSn4I2O4, in the potential:
group  atoms  Å³/atom  meV/atom
P-1       22    22.96       0.0
P1        22    23.13       7.2
C2/m      11    22.51      10.4
C2/m      11    22.51      10.4
Cm        11    23.22      12.4
Cm        11    23.22      12.4
P1        11    23.50      13.4
P1        44    23.44      28.3
P1        44    23.11      33.1
Pc        44    23.14      33.7
P1        22    23.17      34.2
P1        22    23.07      35.5

The lowest of them:
P-1; a 6.194, b 6.709, c 12.450, α 80.3, β 82.3, γ 87.6
Ca 2i 0.094 0.739 0.021
Sn 2i 0.566 0.723 0.087
Sn 2i 0.198 0.059 0.746
Sn 2i 0.831 0.444 0.275
Sn 2i 0.265 0.734 0.366
I 2i 0.727 0.699 0.534
I 2i 0.728 0.796 0.828
O 2i 0.044 0.700 0.248
O 2i 0.186 0.495 0.900
O 2i 0.572 0.695 0.262
O 2i 0.800 0.942 0.085
Ca has 6 I/O at 2.36–3.48 Å; Sn has 3 or 4 I/O at 2.08–3.41 Å.

The lowest states of the two searches for CaSn5I2O5, in the potential:
group  atoms  Å³/atom  meV/atom
P-1       26    21.79       0.0
P1        26    22.41      19.9
P1        26    22.45      24.0
P1        26    22.46      24.0
P1        26    22.42      24.9
P1        26    22.42      24.9
P1        26    22.23      25.0
P1        26    22.15      28.1
P1        26    22.23      28.9
P1        26    22.08      29.1
P1        26    22.53      30.4
P1        26    22.47      31.0

The lowest of them:
P-1; a 6.197, b 9.744, c 10.065, α 97.9, β 96.7, γ 107.4
Ca 2i 0.754 0.468 0.573
Sn 2i 0.760 0.688 0.324
Sn 2i 0.220 0.169 0.322
Sn 2i 0.292 0.793 0.161
Sn 2i 0.231 0.428 0.067
Sn 2i 0.256 0.696 0.793
I 2i 0.775 0.114 0.457
I 2i 0.259 0.064 0.928
O 2i 0.377 0.616 0.231
O 2i 0.367 0.335 0.493
O 2i 0.100 0.326 0.238
O 2i 0.851 0.500 0.351
O 2i 0.853 0.373 0.020
Ca has 7 I/O at 2.34–3.53 Å; Sn has 3 or 4 I/O at 2.09–3.34 Å.

The lowest states of the two searches for Ca2Sn5I4O5, in the potential:
group  atoms  Å³/atom  meV/atom
P1        16    25.25       0.0
P1        32    26.71       2.3
P1        16    25.75      12.6
P1        16    25.75      12.6
Cm        16    26.27      14.2
P1        16    25.84      15.0
P1        16    27.05      16.6
P1        32    26.92      22.6
P1        16    26.97      23.3
P1        16    26.66      23.8
P1        16    26.20      26.6
P1        32    25.95      27.6

The lowest of them:
P1; a 6.355, b 6.393, c 10.479, α 73.5, β 81.9, γ 87.5
Ca 0.805 0.253 0.235
Ca 0.354 0.564 0.106
Sn 0.864 0.962 0.607
Sn 0.623 0.169 0.901
Sn 0.768 0.779 0.214
Sn 0.472 0.354 0.488
Sn 0.857 0.631 0.937
I 0.251 0.073 0.334
I 0.916 0.544 0.535
I 0.423 0.754 0.751
I 0.147 0.154 0.959
O 0.704 0.129 0.457
O 0.632 0.838 0.031
O 0.644 0.359 0.035
O 0.560 0.521 0.283
O 0.978 0.580 0.126
Ca has 5 or 6 I/O at 2.24–3.53 Å; Sn has 3 or 4 I/O at 2.01–3.46 Å.

The lowest states of the two searches for Ca3Sn5I4O6, in the potential:
group  atoms  Å³/atom  meV/atom
P-1       36    24.96       0.0
P1        18    25.00       0.1
P-1       36    24.90       2.2
P1        18    23.89       7.0
P1        36    23.56       7.4
P1        36    24.43       7.8
P1        18    23.32       9.3
P1        36    24.35      10.0
P1        18    25.06      10.6
P1        36    24.44      10.8
P1        18    23.57      12.6
P1        36    24.23      14.8

The lowest of them:
P-1; a 7.651, b 7.921, c 15.524, α 98.0, β 90.6, γ 105.0
Ca 2i 0.839 0.360 0.054
Ca 2i 0.663 0.632 0.441
Ca 2i 0.790 0.305 0.296
Sn 2i 0.693 0.651 0.205
Sn 2i 0.153 0.658 0.463
Sn 2i 0.318 0.350 0.310
Sn 2i 0.338 0.331 0.028
Sn 2i 0.169 0.637 0.192
I 2i 0.445 0.097 0.397
I 2i 0.594 0.053 0.133
I 2i 0.913 0.983 0.372
I 2i 0.062 0.903 0.105
O 2i 0.159 0.494 0.068
O 2i 0.892 0.475 0.426
O 2i 0.898 0.506 0.199
O 2i 0.603 0.505 0.074
O 2i 0.341 0.498 0.433
O 2i 0.586 0.476 0.298
Ca has 6 I/O at 2.27–3.32 Å; Sn has 3 or 4 I/O at 2.06–3.48 Å.

The lowest states of the two searches for Ca2Sn3I4O3, in the potential:
group  atoms  Å³/atom  meV/atom
Pm        24    27.73       0.0
P1        24    27.22       2.0
P1        24    28.19       3.0
P1        24    28.42       5.3
Pm        24    27.63       6.7
Pm        24    27.05       6.9
Pm        24    27.77       9.0
P1        24    28.21       9.4
P1        24    28.15      11.7
P1        24    27.88      11.8
P1        24    28.41      12.4
Cm        48    28.24      12.7

The lowest of them:
Pm; a 10.577, b 5.802, c 10.845, α 90.0, β 90.1, γ 90.0
Ca 1b 0.384 0.500 0.534
Ca 1a 0.606 0.000 0.449
Ca 1b 0.942 0.500 0.016
Ca 1a 0.119 0.000 0.912
Sn 1b 0.679 0.500 0.644
Sn 1a 0.491 0.000 0.746
Sn 1b 0.992 0.500 0.706
Sn 1a 0.073 0.000 0.221
Sn 1b 0.246 0.500 0.128
Sn 1a 0.816 0.000 0.819
I 1a 0.882 0.000 0.529
I 1b 0.128 0.500 0.386
I 1b 0.629 0.500 0.922
I 1b 0.649 0.500 0.342
I 1b 0.274 0.500 0.826
I 1a 0.384 0.000 0.270
I 1a 0.237 0.000 0.612
I 1a 0.796 0.000 0.112
O 2c 0.956 0.751 0.844
O 2c 0.107 0.250 0.080
O 2c 0.540 0.751 0.609
Ca has 6 or 7 I/O at 2.34–3.50 Å; Sn has 3 to 6 I/O at 2.09–3.46 Å.

The lowest states of the two searches for CaSn3I4O2, in the potential:
group  atoms  Å³/atom  meV/atom
P-1       20    29.57       0.0
C2        20    28.97       1.7
P1        30    29.26       1.8
P1        30    28.85       3.0
P1        10    28.72       4.5
P-1       20    29.12       4.5
P1        20    28.67       5.0
P-1       20    30.39       5.0
P-1       20    29.15       5.1
P-1       20    31.13       6.2
P21       20    30.05       6.8
P1        30    29.92       7.3

The lowest of them:
P-1; a 7.302, b 8.564, c 10.050, α 100.7, β 92.0, γ 105.9
Ca 2i 0.202 0.941 0.564
Sn 2i 0.968 0.196 0.809
Sn 2i 0.201 0.377 0.536
Sn 2i 0.956 0.701 0.817
I 2i 0.390 0.146 0.340
I 2i 0.282 0.042 0.895
I 2i 0.329 0.655 0.314
I 2i 0.256 0.541 0.891
O 2i 0.943 0.842 0.389
O 2i 0.981 0.292 0.379
Ca has 7 I/O at 2.25–3.51 Å; Sn has 3 to 5 I/O at 2.05–3.40 Å.

The lowest states of the two searches for Ca2Sn2I2O3, in the potential:
group  atoms  Å³/atom  meV/atom
P-1       18    24.27       0.0
P-1       18    24.09       0.2
P1        18    23.29       6.5
P-1       18    23.60       7.0
P-1       18    24.18      10.1
P1        18    23.30      12.2
P1        18    23.77      12.2
P1        18    23.85      13.9
Cm        18    23.58      14.2
P1        18    23.83      15.5
Cm        18    23.29      17.8
P1        18    24.61      18.2

The lowest of them:
P-1; a 6.721, b 7.530, c 8.826, α 81.4, β 82.5, γ 84.9
Ca 2i 0.130 0.944 0.785
Ca 2i 0.407 0.890 0.361
Sn 2i 0.600 0.796 0.965
Sn 2i 0.173 0.286 0.421
I 2i 0.101 0.703 0.135
I 2i 0.378 0.595 0.679
O 2i 0.808 0.877 0.754
O 2i 0.590 0.985 0.128
O 2i 0.287 0.067 0.554
Ca has 6 I/O at 2.26–3.56 Å; Sn has 3 I/O at 2.03–3.20 Å.

The lowest states of the two searches for Ca3Sn4I2O6, in the potential:
group  atoms  Å³/atom  meV/atom
P-1       30    21.70       0.0
C2/m      15    21.70       0.0
P-1       15    22.75       4.4
Cm        30    20.76       9.8
P1        15    22.92      12.7
P1        15    23.23      14.2
P1        15    23.23      14.2
P1        15    23.82      29.5
P1        30    22.92      32.4
Pmn21     30    21.78      35.2
P1        30    21.36      37.1
P1        30    23.34      38.4

The lowest of them:
P-1; a 6.645, b 9.522, c 10.500, α 86.1, β 80.7, γ 83.8
Ca 2i 0.916 0.781 0.638
Ca 2i 0.588 0.218 0.862
Ca 2i 0.230 0.484 0.745
Sn 2i 0.694 0.555 0.901
Sn 2i 0.799 0.446 0.602
Sn 2i 0.966 0.780 0.985
Sn 2i 0.539 0.219 0.509
I 2i 0.487 0.908 0.828
I 2i 0.017 0.093 0.671
O 2i 0.694 0.652 0.558
O 2i 0.225 0.648 0.569
O 2i 0.964 0.649 0.828
O 2i 0.533 0.347 0.671
O 2i 0.817 0.350 0.931
O 2i 0.275 0.346 0.932
Ca has 4 or 6 I/O at 2.30–3.37 Å; Sn has 3 O at 2.05–2.15 Å.

The lowest states of the two searches for Sn2I2O, in the potential:
group  atoms  Å³/atom  meV/atom
P21/c     20    30.90       0.0
P21/c     20    30.92       0.0
P-1       10    30.90       0.1
P-1       10    30.90       0.1
P-1       20    30.77       3.4
P21/c     20    30.45       5.4
P-1       10    31.36       7.5
P-1       10    31.34       7.5
P1        10    31.02       8.3
P1        10    31.03       8.3
P-1       20    29.41       9.7
P-1       20    29.43       9.7

The lowest of them:
P21/c; a 8.332, b 6.618, c 12.617, α 90.0, β 117.3, γ 90.0
Sn 4e 0.120 0.764 0.943
Sn 4e 0.374 0.327 0.902
I 4e 0.374 0.099 0.111
I 4e 0.097 0.647 0.171
O 4e 0.648 0.401 0.015
Sn has 3 or 4 I/O at 2.06–3.22 Å.

The lowest states of the two searches for Sn3I2O2, in the potential:
group  atoms  Å³/atom  meV/atom
Pnma      28    26.35       0.0
Pnma      28    26.36       0.0
P21/m     14    26.76       1.0
P21/m     14    26.77       1.0
Pnma      28    26.10       1.7
Pnma      28    26.11       1.7
P21/m     14    25.28       2.3
P-1       28    27.54       3.1
P-1       28    27.54       3.1
P-1       28    26.29       5.0
P1        28    27.15      12.0
P-1       42    27.36      13.8

The lowest of them:
Pnma; a 12.641, b 5.770, c 10.116, α 90.0, β 90.0, γ 90.0
Sn 4c 0.426 0.750 0.072
Sn 4c 0.803 0.250 0.633
Sn 4c 0.447 0.750 0.731
I 4c 0.695 0.750 0.793
I 4c 0.387 0.250 0.580
O 8d 0.073 0.496 0.398
Sn has 4 or 6 I/O at 2.17–3.54 Å.
